# A molecule's splitting by DFT for S3: TlPPo3

Its self-consistent runs, the preliminary ones and those for corrections included. Energies and band edges depend on the program, functional, cutoff and k-points. A gap that is reported also takes in k-points off these meshes. This build of our DFT code has its own zero of energy, so its totals and levels can't be compared with an earlier build's, and its gaps can differ too
| Program | Functional | Cutoff (eV) | Cell | Å³/atom | k-points | Energy (eV) | Band edges on its mesh (eV) | Pressure (GPa) | Largest force (eV/Å) |
| --- | --- | --- | --- | --- | --- | --- | --- | --- | --- |
| Our DFT code | r2scan | 500 | Tl8P8Po24 | 34.842 | 5 | −149.72568 |  | 0.706 | 0.3075 |
| Our DFT code | r2scan | 500 | Tl8P8Po24 | 35.489 | 16 | −150.10343 |  | −0.000 | 0.0016 |
| Our DFT code | r2scan | 500 | Tl8P8Po24 | 35.423 | 41 | −150.02477 |  | 0.000 | 0.0024 |
| Our DFT code | r2scan | 500 | P8Po24Tl8 | 69.005 | 10 | −147.74712 |  | −0.007 | 0.6133 |
| Our DFT code | r2scan | 500 | P8Po24Tl8 | 69.005 | 10 | −147.75263 |  | −0.001 | 0.5970 |
| Our DFT code | r2scan | 500 | N2 | 975.000 | 1 | −18.24070 | −10.7442 −1.5873 | 0.000 | 0.0017 |
| Our DFT code | r2scan | 500 | P8Po24Tl8N2 | 65.719 | 6 | −161.41739 |  | 0.244 | 0.6785 |
| Our DFT code | r2scan | 500 | P8Po24Tl8 | 69.005 | 6 | −148.14438 |  | −0.002 | 0.5298 |
| Our DFT code | r2scan | 500 | P8Po24Tl8N2 | 65.719 | 6 | −161.72361 |  | 0.108 | 0.6376 |
| Our DFT code | r2scan | 500 | P8Po24Tl8N2 | 65.719 | 6 | −161.39548 |  | 0.117 | 0.5486 |
| Our DFT code | r2scan | 500 | P8Po24Tl8N2 | 65.719 | 6 | −161.82113 |  | 0.033 | 0.6339 |
| Our DFT code | r2scan | 500 | P8Po24Tl8N2 | 65.719 | 6 | −161.84325 |  | 0.009 | 0.6129 |
| Our DFT code | r2scan | 500 | P8Po24Tl8N2 | 65.719 | 6 | −161.85593 |  | 0.003 | 0.5932 |
| Our DFT code | r2scan | 500 | P8Po24Tl8N2 | 65.719 | 6 | −161.87225 |  | −0.009 | 0.5843 |
| Our DFT code | r2scan | 500 | P8Po24Tl8N2 | 65.719 | 6 | −161.87725 |  | −0.021 | 0.5815 |
| Our DFT code | r2scan | 500 | P8Po24Tl8N2 | 65.719 | 6 | −161.87924 |  | −0.022 | 0.5784 |
| Our DFT code | r2scan | 500 | P8Po24Tl8N2 | 65.719 | 6 | −161.91201 |  | −0.035 | 0.5850 |
| Our DFT code | r2scan | 500 | P8Po24Tl8N2 | 65.719 | 6 | −166.20975 |  | 0.015 | 0.6271 |
| Our DFT code | r2scan | 500 | P8Po24Tl8N2 | 65.719 | 6 | −166.19833 |  | 0.019 | 0.6325 |
| Our DFT code | r2scan | 500 | P8Po24Tl8N2 | 65.719 | 6 | −166.18745 |  | 0.020 | 0.6206 |
| Our DFT code | r2scan | 500 | P8Po24Tl8N2 | 65.719 | 6 | −166.18480 |  | 0.021 | 0.6249 |
| Our DFT code | r2scan | 500 | P8Po24Tl8N2 | 65.719 | 6 | −166.20414 |  | 0.016 | 0.6127 |
| Our DFT code | r2scan | 500 | P8Po24Tl8N2 | 65.719 | 6 | −163.45036 |  | −0.039 | 0.4769 |
| Our DFT code | r2scan | 500 | P8Po24Tl8N2 | 65.719 | 11 | −161.35297 |  | −0.006 | 0.6273 |
| Our DFT code | r2scan | 500 | P8Po24Tl8 | 69.005 | 11 | −147.65386 |  | 0.005 | 0.5344 |
| Our DFT code | r2scan | 500 | P8Po24Tl8 | 69.005 | 6 | −148.23227 |  | −0.040 | 0.4766 |
| Our DFT code | r2scan | 500 | P8Po24Tl8 | 69.005 | 11 | −147.73116 |  | −0.029 | 0.5213 |
| Our DFT code | r2scan | 500 | P8Po24Tl8N2 | 65.719 | 11 | −162.94018 |  | −0.029 | 0.5113 |
